# Excerpts of the DFT runs: Si4SnPbO12

Calculated with VASP (r²SCAN+rVV10).

The nominal charges in Si4SnPbO12 are Si +4, Sn +4, Pb +4 and O -2.

VASP, the last line of OSZICAR for every state that had DFT:
polymorph F1, state F1-1, 18 atoms: 1 F= -.22847006E+03 E0= -.22847006E+03  d E =-.801543E-24
    E0 / atoms = -228.47006 / 18 = -12.69278 eV
polymorph F1, state F1-SQS, 54 atoms: 1 F= -.68517779E+03 E0= -.68517779E+03  d E =-.144399E-74
    E0 / atoms = -685.17779 / 54 = -12.68848 eV
polymorph F1, state F1-2, 54 atoms: 1 F= -.68517766E+03 E0= -.68517766E+03  d E =-.113861E-87
    E0 / atoms = -685.17766 / 54 = -12.68848 eV
polymorph F2, state F2-1, 36 atoms: 1 F= -.45643539E+03 E0= -.45643539E+03  d E =-.306434E-85
    E0 / atoms = -456.43539 / 36 = -12.67876 eV
polymorph S38, state S38, 54 atoms: 1 F= -.68461356E+03 E0= -.68461356E+03  d E =-.189493E-57
    E0 / atoms = -684.61356 / 54 = -12.67803 eV
polymorph F2, state F2-2, 18 atoms: 1 F= -.22819242E+03 E0= -.22819242E+03  d E =-.106848E-31
    E0 / atoms = -228.19242 / 18 = -12.67736 eV
polymorph F3, state F3-2, 36 atoms: 1 F= -.45625884E+03 E0= -.45625884E+03  d E =-.227147E-46
    E0 / atoms = -456.25884 / 36 = -12.67386 eV
polymorph F3, state F3-1, 36 atoms: 1 F= -.45624773E+03 E0= -.45624773E+03  d E =-.701204E-36
    E0 / atoms = -456.24773 / 36 = -12.67355 eV
polymorph F3, state F3-3, 36 atoms: 1 F= -.45621665E+03 E0= -.45621665E+03  d E =-.878195E-47
    E0 / atoms = -456.21665 / 36 = -12.67268 eV
polymorph S63, state S63, 54 atoms: 1 F= -.68309457E+03 E0= -.68309457E+03  d E =-.292856E-41
    E0 / atoms = -683.09457 / 54 = -12.64990 eV
The same for the competing phases that are in no reaction up to 1200 K:
O7Pb3Si2, 72 atoms: 1 F= -.15061723E+04 E0= -.15061723E+04  d E =-.183385E-30
    E0 / atoms = -1506.17230 / 72 = -20.91906 eV

VASP's OSZICAR for state F1-1:
       N       E                     dE             d eps       ncg     rms          rms(c)
DAV:   1    -0.228486920604E+03   -0.22849E+03   -0.39181E+00  5064   0.207E+01    0.360E+00
DAV:   2    -0.228475030248E+03    0.11890E-01   -0.26790E-01  5184   0.430E+00    0.324E+00
DAV:   3    -0.228473634531E+03    0.13957E-02   -0.95654E-02  5360   0.241E+00    0.493E-01
DAV:   4    -0.228470038447E+03    0.35961E-02   -0.20640E-02  5224   0.113E+00    0.354E-01
DAV:   5    -0.228470052914E+03   -0.14467E-04   -0.88861E-04  5024   0.304E-01    0.602E-02
DAV:   6    -0.228470056587E+03   -0.36733E-05   -0.55128E-05  5016   0.218E-01    0.359E-02
DAV:   7    -0.228470057587E+03   -0.99975E-06   -0.14678E-05  3168   0.575E-02
   1 F= -.22847006E+03 E0= -.22847006E+03  d E =-.801543E-24

VASP's OUTCAR for state F1-1, positions and forces, with the atoms in the order O O O O O O O O O O O O Si Si Si Si Sn Pb:
 POSITION                                       TOTAL-FORCE (eV/Angst)
 -----------------------------------------------------------------------------------
      0.84442      1.46257      7.67479         0.001448      0.002508     -0.002424
     -1.49311      2.58614      7.67479         0.001448     -0.002508     -0.002424
      2.98622     -0.00000      7.67479        -0.002896      0.000000     -0.002424
      2.92101     -0.00000      3.14744        -0.002728      0.000000     -0.002148
      0.87702      1.51904      3.14744         0.001364      0.002362     -0.002148
     -1.46051      2.52967      3.14744         0.001364     -0.002362     -0.002148
      1.49311      2.58614      1.21495        -0.001448     -0.002508      0.002424
     -0.84442      1.46257      1.21495        -0.001448      0.002508      0.002424
      1.68883     -0.00000      1.21495         0.002896     -0.000000      0.002424
      1.75404     -0.00000      5.74230         0.002728     -0.000000      0.002148
      1.46051      2.52967      5.74230        -0.001364     -0.002362      0.002148
     -0.87702      1.51904      5.74230        -0.001364      0.002362      0.002148
      2.33752      1.34957      6.71316        -0.000000      0.000000     -0.000695
      0.00000      2.69914      2.17658        -0.000000      0.000000      0.000695
      0.00000      2.69914      6.71316        -0.000000     -0.000000     -0.000695
      2.33752      1.34957      2.17658        -0.000000     -0.000000      0.000695
      0.00000      0.00000      0.00000        -0.000000     -0.000000     -0.000000
      0.00000      0.00000      4.44487        -0.000000     -0.000000     -0.000000
 -----------------------------------------------------------------------------------
    total drift:                               -0.000000      0.000000     -0.000000
